# Powder patterns and thermal motion: Sc2Ti3Si3H30, polymorph F2

DFT here is VASP in r²SCAN+rVV10.

The nominal charges in Sc2Ti3Si3H30 are Sc +3, Ti +4, Si +4 and H -1.

Conventional cell of polymorph F2 in DFT, without thermal expansion
Polymorph F2's values are those of ordering F2-1 (P1, 38 atoms) alone. It stands for 97% of the weight at 300 K, which is its own and that of any other orderings that weren't calculated and are assigned to it. It is periodic, so disorder among the sites isn't included.
| Space group | a (Å) | b | c | α (°) | β | γ |
| --- | --- | --- | --- | --- | --- | --- |
| P1 | 4.577 | 5.457 | 17.092 | 88.2 | 83.3 | 65.2 |

Its highest X-ray peaks from 2θ = 3.1° to 70°, simulated for a wavelength of 1.5406 Å and lines 0.12° wide, each given by the reflection that adds the most at its top, and how far the learned potential's own cell would shift that
| h k l | d (Å) | 2θ (°) | Peak's height (highest = 100) | Shift in 2θ (°) |
| --- | --- | --- | --- | --- |
| 0 0 1 | 16.973 | 5.20 | 100 | −0.07 |
| 0 0 2 | 8.487 | 10.42 | 5 | −0.14 |
| 0 1 2 | 4.244 | 20.91 | 2 | 0.00 |
| 1 1 5 | 2.759 | 32.42 | 2 | −0.12 |
| 1 2 −1 | 2.620 | 34.19 | 2 | 0.10 |
| 1 0 −5 | 2.488 | 36.07 | 2 | −0.20 |

Limits and warnings
Texture, absorption, anomalous scattering and diffuse scattering are left out.
No thermal factors or expansion could be calculated for F2, since too many of its interpolated phonons in the learned potential are imaginary.
Each ordering is periodic, so lines that come only from its order would be weaker, broader or absent in a disordered sample.
Ordinary hydrogen gives neutrons a large incoherent background, and the deuteride's strengths would differ.
